# Excerpts of the DFT runs: Na3Hg2HN6O19

Calculated with VASP (r²SCAN+rVV10).

The nominal charges in Na3Hg2HN6O19 are Na +1, Hg +2, H +1, N +5 and O -2.

VASP, the last line of OSZICAR for every state that had DFT:
polymorph F1, state F1-1, 62 atoms: 1 F= -.59339215E+03 E0= -.59339215E+03  d E =-.915405E-12
    E0 / atoms = -593.39215 / 62 = -9.57084 eV
polymorph S2, state S2, 62 atoms: 1 F= -.59331793E+03 E0= -.59331793E+03  d E =-.335323-105
    E0 / atoms = -593.31793 / 62 = -9.56964 eV
polymorph S4, state S4, 62 atoms: 1 F= -.59331353E+03 E0= -.59331353E+03  d E =-.958238-113
    E0 / atoms = -593.31353 / 62 = -9.56957 eV
polymorph S8, state S8, 62 atoms: 1 F= -.59324531E+03 E0= -.59324531E+03  d E =-.214104E-85
    E0 / atoms = -593.24531 / 62 = -9.56847 eV
polymorph F1, state F1-3, 62 atoms: 1 F= -.59324148E+03 E0= -.59324148E+03  d E =-.456928E-28
    E0 / atoms = -593.24148 / 62 = -9.56841 eV
polymorph F1, state F1-6, 62 atoms: 1 F= -.59319346E+03 E0= -.59319346E+03  d E =-.145146E-99
    E0 / atoms = -593.19346 / 62 = -9.56764 eV
polymorph S8, state S10, 62 atoms: 1 F= -.59317560E+03 E0= -.59317560E+03  d E =-.106660E-20
    E0 / atoms = -593.17560 / 62 = -9.56735 eV
polymorph S17, state S17, 62 atoms: 1 F= -.59317544E+03 E0= -.59317544E+03  d E =-.463201E-70
    E0 / atoms = -593.17544 / 62 = -9.56735 eV
polymorph S2, state S22, 62 atoms: 1 F= -.59317177E+03 E0= -.59317177E+03  d E =-.483878E-23
    E0 / atoms = -593.17177 / 62 = -9.56729 eV
polymorph S2, state S22′, 62 atoms: 1 F= -.59317140E+03 E0= -.59317140E+03  d E =-.394307E-34
    E0 / atoms = -593.17140 / 62 = -9.56728 eV
polymorph S2, state S11, 62 atoms: 1 F= -.59317135E+03 E0= -.59317135E+03  d E =-.106190E-28
    E0 / atoms = -593.17135 / 62 = -9.56728 eV
polymorph S14, state S14, 62 atoms: 1 F= -.59313326E+03 E0= -.59313326E+03  d E =-.115949E-38
    E0 / atoms = -593.13326 / 62 = -9.56667 eV
polymorph S16, state S16, 62 atoms: 1 F= -.59312394E+03 E0= -.59312394E+03  d E =-.415071E-54
    E0 / atoms = -593.12394 / 62 = -9.56652 eV
polymorph S15, state S15, 62 atoms: 1 F= -.59311813E+03 E0= -.59311813E+03  d E =-.875224E-33
    E0 / atoms = -593.11813 / 62 = -9.56642 eV
polymorph S15, state S25, 62 atoms: 1 F= -.59306437E+03 E0= -.59306437E+03  d E =-.363537-115
    E0 / atoms = -593.06437 / 62 = -9.56555 eV
polymorph S35, state S35, 62 atoms: 1 F= -.59302142E+03 E0= -.59302142E+03  d E =-.152398E-57
    E0 / atoms = -593.02142 / 62 = -9.56486 eV
polymorph F1, state F1-14, 62 atoms: 1 F= -.59299848E+03 E0= -.59299848E+03  d E =-.279853E-18
    E0 / atoms = -592.99848 / 62 = -9.56449 eV
polymorph S67, state S67, 62 atoms: 1 F= -.59293690E+03 E0= -.59293690E+03  d E =-.676366E-29
    E0 / atoms = -592.93690 / 62 = -9.56350 eV
polymorph S46, state S46, 62 atoms: 1 F= -.59293326E+03 E0= -.59293326E+03  d E =-.753036E-41
    E0 / atoms = -592.93326 / 62 = -9.56344 eV
polymorph S80, state S80, 62 atoms: 1 F= -.59287618E+03 E0= -.59287618E+03  d E =-.148792E-15
    E0 / atoms = -592.87618 / 62 = -9.56252 eV
polymorph S88, state S88, 62 atoms: 1 F= -.59270376E+03 E0= -.59270376E+03  d E =-.341034E-14
    E0 / atoms = -592.70376 / 62 = -9.55974 eV
polymorph F1, state F1-SQS, 62 atoms: 1 F= -.59269458E+03 E0= -.59269458E+03  d E =-.864706E-13
    E0 / atoms = -592.69458 / 62 = -9.55959 eV
polymorph S113, state S113, 62 atoms: 1 F= -.59267056E+03 E0= -.59267056E+03  d E =-.211905E-37
    E0 / atoms = -592.67056 / 62 = -9.55920 eV
polymorph S243, state S243, 62 atoms: 1 F= -.59233282E+03 E0= -.59233282E+03  d E =-.271558E-17
    E0 / atoms = -592.33282 / 62 = -9.55376 eV
polymorph S358, state S358, 62 atoms: 1 F= -.59212435E+03 E0= -.59212435E+03  d E =-.681652E-42
    E0 / atoms = -592.12435 / 62 = -9.55039 eV
The same for the competing phases that are in no reaction up to 1200 K:
Na2O, 3 atoms: 1 F= -.16545557E+02 E0= -.16545557E+02  d E =-.175608E-13
    E0 / atoms = -16.54556 / 3 = -5.51519 eV

VASP's OSZICAR for state F1-1:
       N       E                     dE             d eps       ncg     rms          rms(c)
DAV:   1    -0.593522031594E+03   -0.59352E+03   -0.77325E+00  6030   0.159E+01    0.362E+00
DAV:   2    -0.593390592918E+03    0.13144E+00   -0.72637E-01  8865   0.506E+00    0.170E+00
DAV:   3    -0.593394867882E+03   -0.42750E-02   -0.89292E-02  8595   0.111E+00    0.987E-01
DAV:   4    -0.593392676268E+03    0.21916E-02   -0.10119E-02  9105   0.490E-01    0.185E-01
DAV:   5    -0.593392321564E+03    0.35470E-03   -0.27586E-03  8565   0.232E-01    0.639E-02
DAV:   6    -0.593392265980E+03    0.55585E-04   -0.28243E-04  8415   0.770E-02    0.438E-02
DAV:   7    -0.593392192719E+03    0.73260E-04   -0.30201E-05  5820   0.353E-02    0.181E-02
DAV:   8    -0.593392150635E+03    0.42084E-04   -0.22826E-05  5160   0.277E-02    0.762E-03
DAV:   9    -0.593392154325E+03   -0.36897E-05   -0.24830E-05  4215   0.194E-02
   1 F= -.59339215E+03 E0= -.59339215E+03  d E =-.292875-101

VASP's OUTCAR for state F1-1, positions and forces, with the atoms in the order H H N N N N N N N N N N N N O O O O O O O O O O O O O O O O O O O O O O O O O O O O O O O O O O O O O O Na Na Na Na Na Na Hg Hg Hg Hg:
 POSITION                                       TOTAL-FORCE (eV/Angst)
 -----------------------------------------------------------------------------------
      7.65451      2.21640      9.73350        -0.000895     -0.000411      0.002390
     -0.01641      6.24284      1.98600         0.000895     -0.000411     -0.002390
      3.12286      1.02357      0.30298         0.002573     -0.002434     -0.000421
      0.77558      2.74056      4.29097        -0.007359      0.005299      0.005251
      3.09590      7.89452      7.35062         0.000325      0.007235     -0.008433
      6.86252      6.76700      7.42853         0.007359      0.005299     -0.005251
      4.94089      2.27498      8.73459        -0.005536      0.004929      0.008729
      4.51524      5.05001     11.41652        -0.002573     -0.002434      0.000421
      0.87845      5.78531     11.49713         0.001058     -0.005090     -0.000136
      6.75965      1.75887      0.22237        -0.001058     -0.005090      0.000136
      2.69720      6.30142      2.98491         0.005536      0.004929     -0.008729
      6.20363      0.68302      4.66264         0.001952      0.003690      0.000607
      4.54219      3.86807      4.36888        -0.000325      0.007235      0.008433
      1.43446      4.70946      7.05686        -0.001952      0.003690     -0.000607
      4.60680      4.02596      0.40613        -0.000295      0.000783      0.000469
      1.01484      5.97105     10.23089        -0.007333     -0.000870     -0.007982
      2.12271      5.18784      3.17361         0.001595     -0.008314      0.001952
      6.32655      0.59829     11.52771         0.005214      0.001301      0.003723
      7.39399      0.40294      4.44638         0.010418      0.002863      0.000401
      3.85081      3.46789      5.31902         0.011614      0.005900     -0.023020
      3.99990      2.33710      9.53597         0.011741      0.003966     -0.008342
      1.74273      5.47414      6.07671         0.005986      0.001126     -0.009716
      1.36197      2.44468      3.24695         0.003386     -0.003483     -0.004395
      2.16497      1.79419      0.03354        -0.002895      0.004063     -0.001536
     -0.00198      7.45323      7.42870        -0.002466      0.000787      0.001442
      3.01017      7.16530      8.39727        -0.001257      0.009414     -0.010747
      2.49318      0.92535      7.29916         0.013098     -0.021326      0.001621
      6.40298      6.36223      6.32615         0.002147     -0.001756      0.004177
      3.87182      1.27140      1.25809        -0.004976     -0.003639      0.002190
      7.64007      3.42679      4.29080         0.002466      0.000787     -0.001442
      6.62325      1.94461      1.48861         0.007333     -0.000870      0.007982
      0.89237      6.73958      0.51140         0.005559      0.004588      0.007967
      5.28096      0.25904      3.96169        -0.004318     -0.010821     -0.011372
      3.63820      6.36354      2.18353        -0.011741      0.003966      0.008342
      0.24411      4.42938      7.27312        -0.010418      0.002863     -0.000401
      4.62792      3.13885      3.32223         0.001257      0.009414      0.010747
      3.76627      5.29784     10.46141         0.004976     -0.003639     -0.002190
      5.51539      1.16139      8.54589        -0.001595     -0.008314     -0.001952
      2.35714      4.28548      7.75780         0.004318     -0.010821      0.011372
      5.36486      3.28242      8.11935        -0.003181      0.001230      0.013400
      1.31155      4.62473      0.19179        -0.005214      0.001301     -0.003723
      5.47312      5.82063     11.68596         0.002895      0.004063      0.001536
      6.74573      2.71314     11.20810        -0.005559      0.004588     -0.007967
      2.27324      7.30886      3.60015         0.003181      0.001230     -0.013400
      5.14491      4.95179      4.42034        -0.013098     -0.021326     -0.001621
      5.89536      1.44770      5.64279        -0.005986      0.001126      0.009716
      0.47464      2.00849      9.12657         0.001208     -0.003589     -0.004177
      7.16345      6.03494      2.59293        -0.001208     -0.003589      0.004177
      6.27612      6.47112      8.47255        -0.003386     -0.003483      0.004395
      3.03129      8.05240     11.31337         0.000295      0.000783     -0.000469
      3.78729      7.49433      6.40048        -0.011614      0.005900      0.023020
      1.23511      2.33579      5.39335        -0.002147     -0.001756     -0.004177
      5.53159      7.61538      1.76968        -0.001778     -0.000016     -0.001180
      3.25352      1.18503      4.79052        -0.000844      0.002510     -0.004889
      4.83762      7.47195      9.96243        -0.001091      0.000493     -0.002240
      4.38457      5.21147      6.92898         0.000844      0.002510      0.004889
      2.10651      3.58894      9.94982         0.001778     -0.000016      0.001180
      2.80048      3.44551      1.75707         0.001091      0.000493      0.002240
      0.13757      6.03471      4.60340         0.003954      0.000715      0.001348
      1.09169      0.06043      9.68848         0.003264      0.000856      0.005470
      7.50052      2.00827      7.11610        -0.003954      0.000715     -0.001348
      6.54641      4.08687      2.03102        -0.003264      0.000856     -0.005470
 -----------------------------------------------------------------------------------
    total drift:                               -0.000000     -0.004712      0.000000
